# Phonons of TiBr4 in DFT: Ti6Sn2PbBr36

Calculated with VASP (r²SCAN+rVV10) and phonopy.

## The displacements

| Run | Atom | Displacement (Å) | Energy above the undisplaced cell (meV) | Restoring force over displacement (eV/Å²) | Electronic steps |
| --- | --- | --- | --- | --- | --- |
| 1 | Ti 1 | −0.0095 −0.0176 0.0000 | 2.53 | 13.079 | 10 |
| 2 | Ti 1 | −0.0002 0.0000 0.0200 | 2.27 | 10.874 | 10 |
| 3 | Br 13 | 0.0200 −0.0000 −0.0000 | 0.98 | 5.079 | 10 |
| 4 | Br 13 | −0.0002 0.0000 0.0200 | 1.03 | 6.064 | 10 |
| 5 | Br 13 | −0.0095 −0.0176 0.0000 | 1.20 | 4.805 | 10 |
| 6 | Br 37 | 0.0200 −0.0000 −0.0000 | 1.61 | 6.259 | 10 |
| 7 | Br 37 | −0.0002 0.0000 0.0200 | 0.70 | 3.438 | 10 |
| 8 | Br 37 | −0.0095 −0.0176 0.0000 | 1.78 | 9.608 | 10 |
| 9 | Ti 1 | 0.0095 0.0176 −0.0000 | 2.76 | 12.452 | 11 |
| 10 | Br 13 | −0.0200 0.0000 0.0000 | 1.25 | 5.189 | 10 |
| 11 | Br 13 | 0.0002 0.0000 −0.0200 | 1.53 | 5.816 | 10 |
| 12 | Br 13 | 0.0095 0.0176 −0.0000 | 0.87 | 4.637 | 10 |
| 13 | Br 37 | −0.0200 0.0000 0.0000 | 1.03 | 6.015 | 11 |
| 14 | Br 37 | 0.0002 0.0000 −0.0200 | 0.85 | 3.383 | 11 |
| 15 | Br 37 | 0.0095 0.0176 −0.0000 | 2.38 | 10.293 | 10 |
| 16 | Ti 1 | 0.0002 0.0000 −0.0200 | 2.27 | 10.889 | 10 |

## The run that the report quotes

```
DAV:   4    -0.886370660057E+03   -0.31464E-01   -0.15079E-01  1104   0.134E+00    0.325E-01
DAV:   5    -0.886371350704E+03   -0.69065E-03   -0.16906E-02  1096   0.888E-01    0.173E-01
DAV:   6    -0.886371100301E+03    0.25040E-03   -0.34664E-03  1104   0.348E-01    0.768E-02
DAV:   7    -0.886371192958E+03   -0.92656E-04   -0.13231E-03  1088   0.124E-01    0.265E-02
DAV:   8    -0.886371203034E+03   -0.10076E-04   -0.26547E-04  1064   0.817E-02    0.152E-02
DAV:   9    -0.886371208676E+03   -0.56424E-05   -0.59575E-05   912   0.318E-02    0.939E-03
DAV:  10    -0.886371207634E+03    0.10419E-05   -0.15750E-05   720   0.211E-02
   1 F= -.88637121E+03 E0= -.88637121E+03  d E =-.183873E-11
```

```
  FREE ENERGIE OF THE ION-ELECTRON SYSTEM (eV)
  ---------------------------------------------------
  free  energy   TOTEN  =      -886.37120763 eV

  energy  without entropy=     -886.37120763  energy(sigma->0) =     -886.37120763
 POSITION                                       TOTAL-FORCE (eV/Angst)
 -----------------------------------------------------------------------------------
      6.09009     -1.23773      4.73215         0.125450      0.220109      0.020632
      6.04458     -1.22015     11.04483         0.002988     -0.005271      0.000130
     -0.04129     -4.99118      4.73451        -0.000868     -0.012771      0.001329
     -0.09633     -4.99118     11.04720         0.000399     -0.010387     -0.000188
      6.09963     -8.76222      4.73214        -0.001231     -0.013262      0.000246
      6.04458     -8.76222     11.04483         0.000227     -0.010635     -0.000509
     -0.01376    -10.09295      1.57817         0.003715      0.000061      0.015460
     -0.06881    -10.09295      7.89086         0.031614      0.015325     -0.025221
     -0.01376     -2.55089      1.57817        -0.006725      0.006992     -0.004239
     -0.06881     -2.55089      7.89086        -0.002268      0.008918      0.003923
      6.12715     -6.32192      1.57580         0.001676      0.002148     -0.001191
      6.07210     -6.32192      7.88849         0.001734      0.002352      0.001927
      1.36314    -10.47662      5.85415        -0.017293     -0.011078      0.024371
      1.30810    -10.47662     12.16683         0.006743      0.003561      0.010460
      1.36314     -2.93455      5.85415         0.007659      0.005998      0.011557
      1.30810     -2.93455     12.16683         0.006227      0.005791      0.013473
      7.50406     -6.70559      5.85178         0.006907      0.006172      0.013414
      7.44901     -6.70559     12.16446         0.005783      0.006173      0.014395
     -1.44571    -10.47662      3.61488         0.000025     -0.010507     -0.010970
     -1.50076    -10.47662      9.92757        -0.009127      0.001872     -0.010368
     -1.44571     -2.93455      3.61488        -0.005369      0.005479     -0.013178
     -1.50076     -2.93455      9.92757        -0.005532      0.005797     -0.013691
      4.69520     -6.70559      3.61251        -0.007577      0.006413     -0.013549
      4.64015     -6.70559      9.92519        -0.006204      0.005832     -0.013912
      4.72272     -0.83648      0.45617        -0.008734     -0.006622     -0.015321
      4.66767     -0.83648      6.76885        -0.020464     -0.022880     -0.012817
     -1.41819     -4.60751      0.45854        -0.005664     -0.004572     -0.012100
     -1.47324     -4.60751      6.77122        -0.005938     -0.005032     -0.013041
      4.72272     -8.37855      0.45617        -0.006305     -0.004252     -0.012398
      4.66767     -8.37855      6.76885        -0.005931     -0.004227     -0.012872
      7.53158     -0.83648      2.69543        -0.021641     -0.016701      0.039301
      7.47653     -0.83648      9.00812         0.005075     -0.006857      0.014393
      1.39067     -4.60751      2.69781         0.007318     -0.005676      0.011928
      1.33562     -4.60751      9.01049         0.005802     -0.005072      0.012625
      7.53158     -8.37855      2.69543         0.005926     -0.003978      0.012389
      7.47653     -8.37855      9.00812         0.005911     -0.004501      0.012824
      4.58326     -2.73665      3.79410        -0.124806     -0.129797     -0.065768
      4.52821     -2.73665     10.10678        -0.015251     -0.008990      0.002629
     -1.55766     -6.50769      3.79647        -0.012269     -0.005988      0.004044
     -1.61270     -6.50769     10.10916        -0.012911     -0.006297      0.004019
      4.58326    -10.27872      3.79410        -0.012290     -0.005189      0.004503
      4.52821    -10.27872     10.10678        -0.013386     -0.006583      0.003969
      7.61600     -2.73665      5.67019         0.037318     -0.050163      0.014630
      7.56095     -2.73665     11.98287         0.014016     -0.007529     -0.003621
      1.47508     -6.50769      5.67256         0.012172     -0.005775     -0.004674
      1.42004     -6.50769     11.98524         0.013114     -0.006416     -0.004033
     -4.66583    -10.27872      5.67493         0.013750     -0.006995     -0.003565
     -4.72087    -10.27872     11.98762         0.013427     -0.006789     -0.003897
      1.50261     -8.57645      2.51622         0.014556      0.009276     -0.004303
      1.44756     -8.57645      8.82890         0.012639      0.009667     -0.000022
      1.50261     -1.03438      2.51622         0.016524      0.009821     -0.001992
      1.44756     -1.03438      8.82890         0.013106      0.006858     -0.004134
      7.64352     -4.80541      2.51384         0.015394      0.008173     -0.003467
      7.58847     -4.80541      8.82653         0.014116      0.007867     -0.003664
     -1.53013     -8.57645      0.64013        -0.016803      0.010383      0.001301
     -1.58518     -8.57645      6.95281        -0.018257      0.008750      0.003778
     10.75169     -1.03438      0.63538        -0.011468      0.005770      0.005239
     10.69665     -1.03438      6.94807        -0.013269      0.006643      0.003886
      4.61078     -4.80541      0.63776        -0.015997      0.009573      0.002721
      4.55573     -4.80541      6.95044        -0.017732      0.009018      0.003213
 -----------------------------------------------------------------------------------
    total drift:                               -0.001129     -0.002944      0.000609
```

## Frequencies at the wave vectors that the supercell holds, in THz

(0.000, 0.333, −0.333): 0.85 0.99 1.05 1.25 1.63 1.76 1.80 1.86 2.05 2.29 2.38 2.48 3.00 3.10 3.21 3.40 3.56 3.79 3.94 4.01 4.13 4.47 5.47 5.88 7.30 7.52 9.54 9.69 9.89 10.75

(0.500, 0.333, −0.333): 1.10 1.10 1.36 1.36 1.68 1.68 2.18 2.18 2.36 2.36 2.58 2.58 2.91 2.91 3.26 3.26 3.41 3.41 4.09 4.09 4.39 4.39 5.62 5.62 7.67 7.67 9.76 9.76 10.03 10.03

(0.500, 0.000, 0.000): 1.13 1.13 1.22 1.22 1.75 1.75 2.11 2.11 2.22 2.22 2.52 2.52 2.96 2.96 3.24 3.24 3.52 3.52 4.14 4.14 4.39 4.39 5.65 5.65 7.98 7.98 9.69 9.69 10.09 10.09
